# Thermoelectric transport: AlCrGaAgBr8O, polymorph S87

The nominal charges in AlCrGaAgBr8O are Al +3, Cr +3, Ga +3, Ag +1, Br -1 and O -2.

Seebeck coefficient from the bands alone at 300 K, by net doping, for S87 with a gap of 1.90 eV, in μV/K (VASP, r²SCAN+U without spin–orbit coupling; BoltzTraP2; ± is the largest change with a tenth of the k-points left out)
| State | Carriers | 10¹⁸ per cm³ | 10¹⁹ | 10²⁰ | 10¹⁹, with the rate following the density of states |
| --- | --- | --- | --- | --- | --- |
| S87 | holes (too heavy for band transport) | +687 | +489 ± 1 | +292 | +453 |
| S87 | electrons (too heavy for band transport) | −640 | −442 ± 1 | −242 | −436 |

Spins
U − J is 2.3 eV on Cr d, as fixed by matching HSE06's moment in this compound. The moments were started parallel, as in the lowest of the calculated orders that fit this cell, and the cell ended with 6.0 μB. That state is kept at every temperature. That parts the two spins' edges by 53 meV for holes and over 1.2 eV for electrons. Once heat disorders the moments both spins would count alike, which can double a band's effective density of states and add up to (k/e) ln 2 to the size of its Seebeck coefficient.

No power factor or zT
Neither is given for holes and electrons, since their scattering wasn't calculated.
